# Local structure and the atoms' vibrations: Na3Hg2HN6O19, polymorph S46

The nominal charges in Na3Hg2HN6O19 are Na +1, Hg +2, H +1, N +5 and O -2.

Local structure and the atoms' vibrations of polymorph S46: near contacts, from the learned potential's harmonic phonons
| Pair | Contacts in the primitive cell | Mean length (Å) | Static variance (Å²) | Thermal σ² at 20 K (Å²) | At 300 K | Range of lengths (Å) | Range of σ² at 300 K |
| --- | --- | --- | --- | --- | --- | --- | --- |
| H–O | 2 | 0.975 | 0.0001 | 0.0050 | 0.0050 | 0.966 to 0.984 | 0.0047 to 0.0052 |
| Na–H | 3 | 2.779 | 0.0104 | 0.0299 | 0.0585 | 2.682 to 2.920 | 0.0343 to 0.1016 |
| Hg–H | 3 | 2.495 | 0.0027 | 0.0134 | 0.0155 | 2.426 to 2.551 | 0.0139 to 0.0166 |
| N–O | 36 | 1.251 | 0.0004 | 0.0017 | 0.0018 | 1.216 to 1.303 | 0.0016 to 0.0022 |
| Na–N | 33 | 3.261 | 0.0511 | 0.0078 | 0.0308 | 2.799 to 3.725 | 0.0120 to 0.0698 |
| Na–O | 44 | 2.482 | 0.0155 | 0.0090 | 0.0311 | 2.287 to 2.794 | 0.0134 to 0.0926 |
| Hg–O | 8 | 2.141 | 0.0056 | 0.0029 | 0.0061 | 2.004 to 2.253 | 0.0025 to 0.0115 |

The atoms' vibrations in S46, where β is the reduced partition function ratio for a nominal isotope one unit heavier than the element's mean mass
| Element | Kinetic energy at 300 K (meV) | Mean force constant (N/m) | 1000 ln β per mass unit at 300 K | At 600 K |
| --- | --- | --- | --- | --- |
| H | 161.24 | 272 | 2359.15 | 949.45 |
| N | 95.43 | 961 | 146.03 | 48.08 |
| O | 60.79 | 386 | 50.09 | 15.44 |
| Na | 41.11 | 44 | 3.76 | 0.96 |
| Hg | 39.80 | 173 | 0.20 | 0.05 |

Limits and warnings
The motion is harmonic, so the peaks are symmetric. These values have no error bar of their own.
With the force constants interpolated between the supercell's own wave vectors, S46 has imaginary modes down to 0.23i THz, which are left out of any sum that meets them. At q = (1/2, 1/2, 1/2) in the conventional cell's reciprocal axes, interpolation gives 0.23i THz, and a supercell that holds that wave vector gives 0.12i THz. So the potential has a weak instability there, and values that hang on the lowest modes are unsure.
In S46 53% of the rms force at 300 K isn't harmonic, so its values at that temperature and above are rough.
For H in S46 63% of the rms force isn't harmonic at 100 K, so that element's motion is rough from there.
No separate long-range electric term is added to the phonons, so the splitting of longitudinal from transverse optical modes is missing at Γ and rough near it.
The Na–O shell has no clear end, as the next distance after 2.794 Å is 2.979 Å.
A shell ends at the widest gap in its distances that begins within 1.35 times the shortest. For loose contacts a small change of structure can move that end far, so their counts and means can't be compared between polymorphs. The Na–H contacts stop at 2.920 Å, and the next is at 3.885 Å. The Hg–H contacts stop at 2.551 Å, and the next is at 4.102 Å.
Neutrons are strongly absorbed by natural Hg, and that absorption is left out.
Hydrogen's ln β is rough, since it is first order in a mass that doubles.

Wall time and hardware
The phonons, the pair distributions and the neutron spectra together, in the learned potential, for S46 (62 atoms in the cell): 124 s on one H100 and 20 CPU cores, both shared with up to five other calculations.
